# More states and competing phases in DFT: K2NaCa6Ta6Tl2CuO24

DFT here is VASP in r²SCAN+rVV10.

S210, as DFT relaxed it:
P1; a 6.711, b 9.794, c 9.807, α 119.4, β 90.5, γ 90.1
K 0.166 0.322 0.654
K 0.933 0.997 0.010
Na 0.429 0.997 0.003
Ca 0.660 0.335 0.671
Ca 0.916 0.020 0.678
Ca 0.182 0.311 0.003
Ca 0.924 0.322 0.344
Ca 0.928 0.658 0.987
Ca 0.179 0.678 0.679
Ta 0.412 0.311 0.323
Ta 0.682 0.317 0.981
Ta 0.681 0.663 0.685
Ta 0.420 0.673 0.977
Ta 0.418 0.021 0.699
Ta 0.656 0.029 0.338
Tl 0.293 0.687 0.322
Tl 0.763 0.665 0.338
Cu 0.072 0.947 0.369
O 0.443 0.254 0.807
O 0.447 0.205 0.450
O 0.446 0.548 0.743
O 0.215 0.996 0.547
O 0.865 0.175 0.465
O 0.890 0.286 0.830
O 0.216 0.460 0.446
O 0.225 0.555 0.020
O 0.887 0.541 0.715
O 0.885 0.361 0.133
O 0.883 0.775 0.645
O 0.875 0.884 0.220
O 0.638 0.526 0.995
O 0.637 0.482 0.469
O 0.620 0.996 0.528
O 0.478 0.844 0.194
O 0.469 0.802 0.657
O 0.479 0.362 0.150
O 0.208 0.184 0.192
O 0.652 0.084 0.867
O 0.646 0.138 0.216
O 0.204 0.042 0.835
O 0.656 0.779 0.916
O 0.210 0.782 0.943
K has 7 or 8 O at 2.58–2.97 Å; Na has 6 O at 2.34–2.43 Å; Ca has 6 or 7 O at 2.26–2.70 Å; Ta has 6 O at 1.86–2.19 Å; Tl has 6 or 7 O at 2.63–3.23 Å; Cu has 2 O at 1.83 Å.

The relaxation of S210 on the coarser k-mesh, printed by the script:
step   energy/eV  volume/Å³  force/(eV/Å)  pressure/GPa  cycles
   1  -769.82392    562.315        0.3947         0.225      24
   2  -769.85259    561.644        0.0213         -0.03      14

VASP's OSZICAR for S210, on the final 4×3×3 k-mesh:
       N       E                     dE             d eps       ncg     rms          rms(c)
DAV:   1    -0.770894524713E+03   -0.77089E+03   -0.17217E+01 10816   0.259E+01    0.859E+01
DAV:   2    -0.770224512723E+03    0.67001E+00   -0.11035E+01 11152   0.413E+01    0.567E+01
DAV:   3    -0.773169598102E+03   -0.29451E+01   -0.27970E+01 10824   0.259E+01    0.324E+01
DAV:   4    -0.770249536104E+03    0.29201E+01   -0.52257E+00 10248   0.189E+01    0.482E+00
DAV:   5    -0.769838939298E+03    0.41060E+00   -0.13054E+00 12656   0.110E+01    0.494E+00
DAV:   6    -0.769869675162E+03   -0.30736E-01   -0.77393E-01 13984   0.263E+00    0.448E+00
DAV:   7    -0.769891439981E+03   -0.21765E-01   -0.99072E-02 11656   0.182E+00    0.273E+00
DAV:   8    -0.769861655822E+03    0.29784E-01   -0.11649E-01 10584   0.278E+00    0.269E+00
DAV:   9    -0.769865776166E+03   -0.41203E-02   -0.42229E-02 13400   0.868E-01    0.992E-01
DAV:  10    -0.769865657533E+03    0.11863E-03   -0.54361E-03 13320   0.278E-01    0.977E-01
DAV:  11    -0.769865447749E+03    0.20978E-03   -0.94969E-04 12712   0.155E-01    0.439E-01
DAV:  12    -0.769865337764E+03    0.10998E-03   -0.45667E-04 13016   0.101E-01    0.169E-01
DAV:  13    -0.769865288276E+03    0.49488E-04   -0.22376E-04  8648   0.910E-02    0.172E-01
DAV:  14    -0.769865301062E+03   -0.12786E-04   -0.14255E-04 10080   0.367E-02    0.166E-01
DAV:  15    -0.769865298290E+03    0.27722E-05   -0.19440E-05  6584   0.309E-02
   1 F= -.76986530E+03 E0= -.76986530E+03  d E =-.101588E-17

S426, as DFT relaxed it:
P3; a 9.741, b 9.741, c 6.716, α 90.0, β 90.0, γ 120.0
K 1b 0.333 0.667 0.846
K 1a 0.000 0.000 0.081
Na 1a 0.000 0.000 0.562
Ca 3d 0.029 0.361 0.087
Ca 3d 0.996 0.683 0.829
Ta 3d 0.306 0.981 0.589
Ta 3d 0.319 0.343 0.323
Tl 1c 0.667 0.333 0.595
Tl 1c 0.667 0.333 0.110
Cu 1b 0.333 0.667 0.417
O 3d 0.256 0.452 0.564
O 3d 0.972 0.438 0.786
O 3d 0.159 0.698 0.106
O 3d 0.353 0.219 0.129
O 3d 0.540 0.515 0.377
O 3d 0.860 0.664 0.538
O 3d 0.164 0.952 0.801
O 3d 0.084 0.227 0.346
K has 6 or 9 O at 2.56–3.02 Å; Na has 9 O at 2.42–2.85 Å; Ca has 6 O at 2.29–2.49 Å; Ta has 6 O at 1.90–2.19 Å; Tl has 6 or 9 O at 2.68–3.17 Å; Cu has 3 O at 2.08 Å.

The relaxation of S426 on the coarser k-mesh, printed by the script:
step   energy/eV  volume/Å³  force/(eV/Å)  pressure/GPa  cycles
   1  -769.48594    552.348        0.2568         0.208      10
   2  -769.51866    552.659        0.1784         0.136      17
   3  -769.53047    551.666        0.0627         0.041      15
   4  -769.53141    551.913        0.0145        -0.015      17

VASP's OSZICAR for S426, on the final 4×3×3 k-mesh:
       N       E                     dE             d eps       ncg     rms          rms(c)
DAV:   1    -0.769701886956E+03   -0.76970E+03   -0.12558E+01  6544   0.182E+01    0.915E+01
DAV:   2    -0.769606973735E+03    0.94913E-01   -0.26725E+00  7280   0.112E+01    0.612E+01
DAV:   3    -0.770504784839E+03   -0.89781E+00   -0.78869E+00  7408   0.115E+01    0.121E+01
DAV:   4    -0.769572236623E+03    0.93255E+00   -0.22623E+00  6808   0.185E+01    0.254E+00
DAV:   5    -0.769547855240E+03    0.24381E-01   -0.10317E+00  7992   0.324E+00    0.221E+00
DAV:   6    -0.769563468816E+03   -0.15614E-01   -0.21428E-01  7560   0.159E+00    0.678E-01
DAV:   7    -0.769565270965E+03   -0.18021E-02   -0.81189E-02  7248   0.846E-01    0.596E-01
DAV:   8    -0.769565547136E+03   -0.27617E-03   -0.12622E-02  7696   0.380E-01    0.594E-01
DAV:   9    -0.769565653172E+03   -0.10604E-03   -0.11385E-03  7152   0.972E-02    0.102E-01
DAV:  10    -0.769565651289E+03    0.18832E-05   -0.16563E-04  5256   0.580E-02    0.633E-02
DAV:  11    -0.769565652303E+03   -0.10143E-05   -0.36417E-05  4480   0.386E-02
   1 F= -.76956565E+03 E0= -.76956565E+03  d E =-.178844E-56

S447, as DFT relaxed it:
P1; a 6.717, b 9.737, c 9.756, α 60.2, β 89.8, γ 89.9
K 0.827 0.997 0.001
K 0.079 0.325 0.342
Na 0.088 0.009 0.682
Ca 0.565 0.332 0.335
Ca 0.092 0.311 0.002
Ca 0.834 0.327 0.655
Ca 0.833 0.016 0.337
Ca 0.090 0.678 0.321
Ca 0.834 0.652 0.017
Ta 0.590 0.021 0.667
Ta 0.330 0.013 0.309
Ta 0.331 0.678 0.017
Ta 0.591 0.661 0.316
Ta 0.592 0.310 0.026
Ta 0.328 0.303 0.681
Tl 0.599 0.662 0.671
Tl 0.114 0.686 0.672
Cu 0.268 0.996 0.997
O 0.570 0.080 0.139
O 0.566 0.132 0.787
O 0.567 0.779 0.085
O 0.794 0.357 0.872
O 0.117 0.167 0.807
O 0.118 0.037 0.165
O 0.789 0.867 0.772
O 0.792 0.772 0.361
O 0.117 0.791 0.050
O 0.131 0.980 0.460
O 0.132 0.556 0.985
O 0.131 0.457 0.561
O 0.379 0.791 0.359
O 0.377 0.844 0.797
O 0.385 0.358 0.852
O 0.544 0.470 0.532
O 0.543 0.525 0.008
O 0.539 0.998 0.472
O 0.786 0.175 0.537
O 0.351 0.250 0.196
O 0.354 0.197 0.556
O 0.800 0.286 0.174
O 0.353 0.551 0.257
O 0.799 0.538 0.290
K has 6 or 9 O at 2.54–3.09 Å; Na has 6 O at 2.33–2.54 Å; Ca has 6 or 7 O at 2.28–2.79 Å; Ta has 6 O at 1.89–2.19 Å; Tl has 4 or 9 O at 2.57–3.04 Å; Cu has 3 O at 2.05–2.12 Å.

The relaxation of S447 on the coarser k-mesh, printed by the script:
step   energy/eV  volume/Å³  force/(eV/Å)  pressure/GPa  cycles
   1  -769.42834    554.521        0.3942         0.192      11
   2  -769.46181    554.597        0.2972         0.163      19
   3  -769.47306    553.822        0.1899           0.1      17
   4  -769.47513    553.265        0.1133        -0.125      18
   5  -769.47981    553.631        0.0746        -0.009      18
   6  -769.48086      553.8        0.0253         0.088      19

VASP's OSZICAR for S447, on the final 4×3×3 k-mesh:
       N       E                     dE             d eps       ncg     rms          rms(c)
DAV:   1    -0.769537041869E+03   -0.76954E+03   -0.11893E+01 11336   0.177E+01    0.919E+01
DAV:   2    -0.769531747543E+03    0.52943E-02   -0.11321E+00 14744   0.607E+00    0.641E+01
DAV:   3    -0.769822062781E+03   -0.29032E+00   -0.23353E+00 14152   0.752E+00    0.132E+01
DAV:   4    -0.769498668552E+03    0.32339E+00   -0.11510E+00 11784   0.853E+00    0.341E+00
DAV:   5    -0.769521281586E+03   -0.22613E-01   -0.36637E-01 14504   0.151E+00    0.132E+00
DAV:   6    -0.769511764972E+03    0.95166E-02   -0.10139E-01 12368   0.128E+00    0.504E-01
DAV:   7    -0.769512393724E+03   -0.62875E-03   -0.87361E-03 13744   0.298E-01    0.258E-01
DAV:   8    -0.769512370676E+03    0.23048E-04   -0.62750E-04 13504   0.102E-01    0.574E-02
DAV:   9    -0.769512330514E+03    0.40162E-04   -0.16795E-04  8256   0.612E-02    0.230E-02
DAV:  10    -0.769512330117E+03    0.39762E-06   -0.44045E-05  8416   0.277E-02
   1 F= -.76951233E+03 E0= -.76951233E+03  d E =-.140538E-22

S3, as DFT relaxed it:
P1; a 8.137, b 8.522, c 10.698, α 74.7, β 70.1, γ 76.7
K 0.440 0.247 0.116
K 0.235 0.250 0.526
Na 0.824 0.249 0.665
Ca 0.480 0.890 0.708
Ca 0.015 0.600 0.262
Ca 0.132 0.898 0.378
Ca 0.692 0.604 0.923
Ca 0.808 0.894 0.043
Ca 0.356 0.612 0.589
Ta 0.516 0.620 0.255
Ta 0.310 0.873 0.051
Ta 0.186 0.626 0.925
Ta 0.977 0.878 0.713
Ta 0.852 0.621 0.589
Ta 0.640 0.878 0.377
Tl 0.993 0.251 0.042
Tl 0.739 0.248 0.361
Cu 0.333 0.249 0.837
O 0.362 0.031 0.881
O 0.093 0.804 0.050
O 0.548 0.810 0.067
O 0.206 0.036 0.155
O 0.952 0.461 0.481
O 0.275 0.693 0.234
O 0.732 0.689 0.252
O 0.141 0.462 0.084
O 0.024 0.037 0.552
O 0.761 0.807 0.717
O 0.218 0.806 0.734
O 0.871 0.029 0.826
O 0.615 0.464 0.145
O 0.947 0.687 0.906
O 0.404 0.693 0.920
O 0.795 0.469 0.752
O 0.691 0.036 0.215
O 0.422 0.811 0.381
O 0.881 0.809 0.394
O 0.539 0.038 0.489
O 0.296 0.468 0.807
O 0.611 0.695 0.567
O 0.070 0.692 0.582
O 0.465 0.464 0.420
K has 4 O at 2.67–2.77 Å; Na has 4 O at 2.23–2.41 Å; Ca has 6 O at 2.24–2.46 Å; Ta has 6 O at 1.86–2.24 Å; Tl has 2 or 4 O at 2.50–2.87 Å; Cu has 2 O at 1.78 Å.

The relaxation of S3 on the coarser k-mesh, printed by the script:
step   energy/eV  volume/Å³  force/(eV/Å)  pressure/GPa  cycles
   1  -769.49541    668.849        0.3908         0.208      14
   2   -769.4709    655.556        0.4088         1.522      16
   3  -769.52236    665.147        0.0404         0.003      15
   4  -769.52131    664.448        0.0573        -0.004      13
   5   -769.5234    664.679        0.0041         0.088      13

VASP's OSZICAR for S3, on the final 3×3×3 k-mesh:
       N       E                     dE             d eps       ncg     rms          rms(c)
DAV:   1    -0.769544764359E+03   -0.76954E+03   -0.11928E+01  8240   0.189E+01    0.884E+01
DAV:   2    -0.769570783034E+03   -0.26019E-01   -0.21271E+00  9120   0.133E+01    0.589E+01
DAV:   3    -0.770386371045E+03   -0.81559E+00   -0.59166E+00  8144   0.150E+01    0.133E+01
DAV:   4    -0.769502071732E+03    0.88430E+00   -0.21290E+00  7952   0.177E+01    0.195E+00
DAV:   5    -0.769523625339E+03   -0.21554E-01   -0.61303E-01 10080   0.373E+00    0.267E+00
DAV:   6    -0.769522729424E+03    0.89592E-03   -0.87035E-02  7992   0.173E+00    0.105E+00
DAV:   7    -0.769524612079E+03   -0.18827E-02   -0.23668E-02  9808   0.501E-01    0.681E-01
DAV:   8    -0.769524678932E+03   -0.66853E-04   -0.17814E-03 10088   0.173E-01    0.203E-01
DAV:   9    -0.769524637110E+03    0.41821E-04   -0.31566E-04  8736   0.124E-01    0.101E-01
DAV:  10    -0.769524642680E+03   -0.55693E-05   -0.11221E-04  7496   0.503E-02
   1 F= -.76952464E+03 E0= -.76952464E+03  d E =-.601225-125

S6, as DFT relaxed it:
Cm; a 10.987, b 16.289, c 8.144, α 90.0, β 114.0, γ 90.0
K 2a 0.368 0.000 0.429
K 2a 0.873 0.000 0.187
Na 2a 0.656 0.000 0.394
Ca 4b 0.472 0.320 0.493
Ca 4b 0.306 0.821 0.156
Ca 4b 0.641 0.824 0.824
Ta 4b 0.640 0.815 0.325
Ta 4b 0.474 0.314 0.995
Ta 4b 0.310 0.811 0.660
Tl 2a 0.405 0.000 0.922
Tl 2a 0.987 0.000 0.817
Cu 2a 0.159 0.000 0.610
O 4b 0.465 0.277 0.755
O 4b 0.630 0.219 0.088
O 4b 0.112 0.892 0.052
O 4b 0.777 0.108 0.378
O 4b 0.504 0.893 0.282
O 4b 0.167 0.109 0.598
O 4b 0.650 0.778 0.563
O 4b 0.481 0.720 0.229
O 4b 0.300 0.780 0.422
O 4b 0.442 0.894 0.717
O 4b 0.838 0.892 0.931
O 4b 0.314 0.221 0.895
K has 4 O at 2.64–2.86 Å; Na has 4 O at 2.25–2.33 Å; Ca has 6 O at 2.26–2.43 Å; Ta has 6 O at 1.87–2.23 Å; Tl has 2 or 4 O at 2.55–2.81 Å; Cu has 2 O at 1.78 Å.

The relaxation of S6 on the coarser k-mesh, printed by the script:
step   energy/eV  volume/Å³  force/(eV/Å)  pressure/GPa  cycles
   1  -769.50248    669.942        0.3253         0.045      21
   2  -769.48338    656.627        0.3429         1.428      15
   3  -769.52903    666.014         0.088        -0.023      14
   4  -769.52785    664.887        0.0676        -0.043      12
   5  -769.53273    666.007        0.0148        -0.039      13

VASP's OSZICAR for S6, on the final 3×3×3 k-mesh:
       N       E                     dE             d eps       ncg     rms          rms(c)
DAV:   1    -0.769500263515E+03   -0.76950E+03   -0.11383E+01  5824   0.175E+01    0.879E+01
DAV:   2    -0.769538024485E+03   -0.37761E-01   -0.90163E-01  7328   0.503E+00    0.617E+01
DAV:   3    -0.769597204898E+03   -0.59180E-01   -0.53069E-01  6856   0.544E+00    0.131E+01
DAV:   4    -0.769542304440E+03    0.54900E-01   -0.48362E-01  5760   0.487E+00    0.191E+00
DAV:   5    -0.769532982193E+03    0.93222E-02   -0.54655E-02  6672   0.201E+00    0.128E+00
DAV:   6    -0.769533936175E+03   -0.95398E-03   -0.11756E-02  8408   0.451E-01    0.260E-01
DAV:   7    -0.769533863193E+03    0.72982E-04   -0.12565E-03  5488   0.240E-01    0.220E-01
DAV:   8    -0.769533888366E+03   -0.25173E-04   -0.35623E-04  5856   0.853E-02    0.635E-02
DAV:   9    -0.769533893178E+03   -0.48122E-05   -0.99079E-05  4952   0.452E-02
   1 F= -.76953389E+03 E0= -.76953389E+03  d E =-.668873E-33

S11, as DFT relaxed it:
P1; a 8.104, b 8.469, c 10.726, α 73.8, β 70.0, γ 76.8
K 0.959 0.252 0.049
K 0.426 0.248 0.130
Na 0.220 0.254 0.510
Ca 0.481 0.894 0.702
Ca 0.016 0.597 0.263
Ca 0.138 0.901 0.374
Ca 0.688 0.614 0.921
Ca 0.808 0.888 0.040
Ca 0.359 0.603 0.588
Ta 0.516 0.614 0.254
Ta 0.308 0.874 0.049
Ta 0.185 0.623 0.927
Ta 0.988 0.885 0.707
Ta 0.859 0.624 0.588
Ta 0.641 0.877 0.373
Tl 0.732 0.245 0.382
Tl 0.721 0.254 0.688
Cu 0.343 0.248 0.833
O 0.366 0.028 0.876
O 0.091 0.805 0.050
O 0.549 0.808 0.067
O 0.209 0.036 0.151
O 0.049 0.044 0.545
O 0.276 0.689 0.233
O 0.732 0.683 0.255
O 0.138 0.462 0.087
O 0.525 0.038 0.481
O 0.767 0.817 0.710
O 0.223 0.805 0.731
O 0.881 0.037 0.823
O 0.624 0.461 0.141
O 0.948 0.690 0.903
O 0.404 0.692 0.919
O 0.800 0.469 0.756
O 0.700 0.033 0.208
O 0.425 0.804 0.378
O 0.883 0.811 0.395
O 0.450 0.453 0.419
O 0.289 0.467 0.810
O 0.617 0.690 0.566
O 0.075 0.699 0.582
O 0.973 0.463 0.484
K has 4 O at 2.70–2.90 Å; Na has 4 O at 2.37–2.70 Å; Ca has 6 O at 2.25–2.49 Å; Ta has 6 O at 1.86–2.25 Å; Tl has 2 O at 2.42–2.53 Å; Cu has 2 O at 1.77 Å.

The relaxation of S11 on the coarser k-mesh, printed by the script:
step   energy/eV  volume/Å³  force/(eV/Å)  pressure/GPa  cycles
   1   -769.4406    661.782        0.3802          0.14      10
   2  -769.42332    648.625        0.3884         1.585      13
   3   -769.4743     657.07        0.0201        -0.023      15

VASP's OSZICAR for S11, on the final 3×3×3 k-mesh:
       N       E                     dE             d eps       ncg     rms          rms(c)
DAV:   1    -0.769551198958E+03   -0.76955E+03   -0.12475E+01  8224   0.198E+01    0.878E+01
DAV:   2    -0.769556866686E+03   -0.56677E-02   -0.32649E+00  8880   0.174E+01    0.586E+01
DAV:   3    -0.770821552383E+03   -0.12647E+01   -0.10221E+01  8016   0.179E+01    0.171E+01
DAV:   4    -0.769453639617E+03    0.13679E+01   -0.31994E+00  7904   0.201E+01    0.238E+00
DAV:   5    -0.769465759283E+03   -0.12120E-01   -0.10111E+00  9856   0.503E+00    0.297E+00
DAV:   6    -0.769473971505E+03   -0.82122E-02   -0.15227E-01  8824   0.196E+00    0.139E+00
DAV:   7    -0.769475635207E+03   -0.16637E-02   -0.29089E-02  9912   0.650E-01    0.986E-01
DAV:   8    -0.769475675982E+03   -0.40774E-04   -0.30548E-03 10976   0.232E-01    0.364E-01
DAV:   9    -0.769475595099E+03    0.80882E-04   -0.53193E-04  9160   0.135E-01    0.106E-01
DAV:  10    -0.769475608104E+03   -0.13005E-04   -0.15644E-04  7488   0.622E-02    0.620E-02
DAV:  11    -0.769475588943E+03    0.19161E-04   -0.54055E-05  5888   0.604E-02    0.264E-02
DAV:  12    -0.769475589832E+03   -0.88909E-06   -0.20843E-05  5696   0.200E-02
   1 F= -.76947559E+03 E0= -.76947559E+03  d E =-.567301E-29

S12, as DFT relaxed it:
Cm; a 11.014, b 16.053, c 8.102, α 90.0, β 113.7, γ 90.0
K 2a 0.119 0.000 0.306
K 2a 0.041 0.000 0.763
Na 2a 0.498 0.000 0.487
Ca 4b 0.471 0.319 0.482
Ca 4b 0.308 0.825 0.150
Ca 4b 0.638 0.824 0.817
Ta 4b 0.639 0.817 0.324
Ta 4b 0.478 0.310 0.986
Ta 4b 0.302 0.818 0.646
Tl 2a 0.680 0.000 0.158
Tl 2a 0.373 0.000 0.872
Cu 2a 0.826 0.000 0.930
O 4b 0.467 0.277 0.747
O 4b 0.630 0.218 0.082
O 4b 0.109 0.891 0.044
O 4b 0.781 0.107 0.381
O 4b 0.505 0.896 0.279
O 4b 0.164 0.105 0.589
O 4b 0.650 0.779 0.559
O 4b 0.481 0.724 0.222
O 4b 0.295 0.781 0.411
O 4b 0.441 0.898 0.694
O 4b 0.836 0.889 0.924
O 4b 0.315 0.217 0.886
K has 4 O at 2.71–2.86 Å; Na has 4 O at 2.40–2.60 Å; Ca has 6 O at 2.26–2.50 Å; Ta has 6 O at 1.86–2.25 Å; Tl has 2 O at 2.41–2.50 Å; Cu has 2 O at 1.78 Å.

The relaxation of S12 on the coarser k-mesh, printed by the script:
step   energy/eV  volume/Å³  force/(eV/Å)  pressure/GPa  cycles
   1  -769.44245    660.412        0.3699         0.145      16
   2  -769.42571    647.285        0.3767         1.561      13
   3  -769.47637    655.771        0.0192        -0.059      14

VASP's OSZICAR for S12, on the final 3×3×3 k-mesh:
       N       E                     dE             d eps       ncg     rms          rms(c)
DAV:   1    -0.769492385054E+03   -0.76949E+03   -0.11768E+01  5880   0.179E+01    0.893E+01
DAV:   2    -0.769510641685E+03   -0.18257E-01   -0.17293E+00  6424   0.104E+01    0.589E+01
DAV:   3    -0.770118880019E+03   -0.60824E+00   -0.49497E+00  6272   0.130E+01    0.111E+01
DAV:   4    -0.769453856496E+03    0.66502E+00   -0.17566E+00  5992   0.158E+01    0.152E+00
DAV:   5    -0.769479454233E+03   -0.25598E-01   -0.49535E-01  7504   0.290E+00    0.285E+00
DAV:   6    -0.769476711166E+03    0.27431E-02   -0.90450E-02  5992   0.166E+00    0.671E-01
DAV:   7    -0.769478233367E+03   -0.15222E-02   -0.18392E-02  7272   0.419E-01    0.701E-01
DAV:   8    -0.769478230177E+03    0.31903E-05   -0.12312E-03  7376   0.158E-01    0.974E-02
DAV:   9    -0.769478205994E+03    0.24184E-04   -0.17792E-04  6168   0.719E-02    0.782E-02
DAV:  10    -0.769478206277E+03   -0.28335E-06   -0.41877E-05  4784   0.375E-02
   1 F= -.76947821E+03 E0= -.76947821E+03  d E =-.488148E-84

S21, as DFT relaxed it:
P1; a 8.144, b 8.248, c 10.686, α 82.0, β 70.2, γ 75.1
K 0.849 0.503 0.173
K 0.409 0.484 0.044
Na 0.181 0.482 0.717
Ca 0.572 0.153 0.386
Ca 0.478 0.852 0.234
Ca 0.914 0.143 0.715
Ca 0.813 0.854 0.562
Ca 0.245 0.136 0.050
Ca 0.148 0.853 0.895
Ta 0.748 0.129 0.056
Ta 0.647 0.869 0.902
Ta 0.081 0.128 0.382
Ta 0.976 0.866 0.227
Ta 0.416 0.128 0.722
Ta 0.314 0.869 0.561
Tl 0.183 0.489 0.388
Tl 0.614 0.506 0.587
Cu 0.785 0.499 0.833
O 0.328 0.057 0.393
O 0.857 0.944 0.902
O 0.979 0.288 0.512
O 0.611 0.708 0.043
O 0.782 0.291 0.905
O 0.444 0.709 0.434
O 0.537 0.059 0.045
O 0.730 0.942 0.215
O 0.663 0.055 0.729
O 0.188 0.932 0.235
O 0.302 0.285 0.853
O 0.923 0.709 0.373
O 0.130 0.286 0.236
O 0.783 0.710 0.764
O 0.868 0.063 0.378
O 0.068 0.936 0.548
O 0.993 0.061 0.063
O 0.522 0.945 0.568
O 0.633 0.291 0.181
O 0.276 0.711 0.707
O 0.443 0.294 0.580
O 0.090 0.709 0.097
O 0.204 0.060 0.715
O 0.404 0.931 0.886
K has 5 or 6 O at 2.71–3.23 Å; Na has 3 O at 2.19–2.43 Å; Ca has 6 O at 2.25–2.48 Å; Ta has 6 O at 1.86–2.25 Å; Tl has 3 or 4 O at 2.45–2.96 Å; Cu has 2 O at 1.78–1.80 Å.

The relaxation of S21 on the coarser k-mesh, printed by the script:
step   energy/eV  volume/Å³  force/(eV/Å)  pressure/GPa  cycles
   1  -769.37506    658.346        0.4124         0.072      12
   2  -769.37937    647.326        0.4168         1.027      14
   3  -769.40852    651.464        0.0278         0.081      13

VASP's OSZICAR for S21, on the final 3×3×3 k-mesh:
       N       E                     dE             d eps       ncg     rms          rms(c)
DAV:   1    -0.769420283643E+03   -0.76942E+03   -0.11269E+01  8120   0.173E+01    0.894E+01
DAV:   2    -0.769412912176E+03    0.73715E-02   -0.10387E+00  9184   0.647E+00    0.595E+01
DAV:   3    -0.769533655338E+03   -0.12074E+00   -0.10541E+00  9472   0.667E+00    0.667E+00
DAV:   4    -0.769413792526E+03    0.11986E+00   -0.80997E-01  8856   0.515E+00    0.126E+00
DAV:   5    -0.769408151359E+03    0.56412E-02   -0.78730E-02  8928   0.187E+00    0.151E+00
DAV:   6    -0.769410010513E+03   -0.18592E-02   -0.21441E-02 11080   0.511E-01    0.600E-01
DAV:   7    -0.769410104784E+03   -0.94271E-04   -0.17925E-03  8312   0.199E-01    0.427E-01
DAV:   8    -0.769410073435E+03    0.31349E-04   -0.45886E-04  9864   0.105E-01    0.289E-01
DAV:   9    -0.769410058667E+03    0.14767E-04   -0.12864E-04  6808   0.702E-02    0.340E-02
DAV:  10    -0.769410059326E+03   -0.65893E-06   -0.50509E-05  6056   0.243E-02
   1 F= -.76941006E+03 E0= -.76941006E+03  d E =-.454921E-99

S24, as DFT relaxed it:
P1; a 8.144, b 8.671, c 10.686, α 67.4, β 70.2, γ 77.9
K 0.958 0.262 0.042
K 0.406 0.231 0.183
Na 0.733 0.256 0.714
Ca 0.487 0.889 0.682
Ca 0.012 0.587 0.273
Ca 0.150 0.885 0.354
Ca 0.680 0.605 0.932
Ca 0.822 0.887 0.018
Ca 0.351 0.597 0.599
Ta 0.517 0.610 0.262
Ta 0.321 0.870 0.029
Ta 0.181 0.613 0.934
Ta 0.994 0.872 0.687
Ta 0.844 0.612 0.602
Ta 0.657 0.873 0.351
Tl 0.738 0.248 0.387
Tl 0.173 0.237 0.590
Cu 0.340 0.242 0.837
O 0.400 0.030 0.838
O 0.102 0.800 0.035
O 0.557 0.803 0.053
O 0.227 0.030 0.117
O 0.928 0.447 0.513
O 0.279 0.678 0.234
O 0.737 0.681 0.250
O 0.125 0.451 0.114
O 0.068 0.029 0.506
O 0.769 0.807 0.698
O 0.227 0.797 0.719
O 0.906 0.029 0.782
O 0.615 0.452 0.168
O 0.948 0.677 0.905
O 0.403 0.687 0.918
O 0.783 0.455 0.784
O 0.721 0.032 0.170
O 0.435 0.802 0.363
O 0.890 0.800 0.384
O 0.554 0.031 0.444
O 0.274 0.451 0.839
O 0.611 0.683 0.570
O 0.070 0.680 0.585
O 0.464 0.451 0.445
K has 5 O at 2.70–3.16 Å; Na has 3 O at 2.20–2.44 Å; Ca has 6 O at 2.26–2.47 Å; Ta has 6 O at 1.86–2.25 Å; Tl has 3 or 4 O at 2.42–2.93 Å; Cu has 2 O at 1.78–1.79 Å.

The relaxation of S24 on the coarser k-mesh, printed by the script:
step   energy/eV  volume/Å³  force/(eV/Å)  pressure/GPa  cycles
   1  -769.36408    658.721        0.4036         0.129      11
   2  -769.36317    647.155        0.4059         1.142      15
   3  -769.39477    652.131        0.0963         0.092      14
   4  -769.39062    652.477        0.1771         -0.15      13
   5  -769.39708    652.538        0.0068         -0.01      13

VASP's OSZICAR for S24, on the final 3×3×3 k-mesh:
       N       E                     dE             d eps       ncg     rms          rms(c)
DAV:   1     0.835321708723E+04    0.83532E+04   -0.16347E+05  6412   0.194E+03
DAV:   2     0.135740312587E+04   -0.69958E+04   -0.67455E+04  7540   0.911E+02
DAV:   3    -0.653933294980E+03   -0.20113E+04   -0.18797E+04 10124   0.490E+02
DAV:   4    -0.953058498183E+03   -0.29913E+03   -0.29388E+03 10912   0.230E+02
DAV:   5    -0.973828396373E+03   -0.20770E+02   -0.20521E+02 11424   0.688E+01
DAV:   6    -0.975389533206E+03   -0.15611E+01   -0.15438E+01 11816   0.161E+01    0.799E+01
DAV:   7    -0.827899229323E+03    0.14749E+03   -0.21125E+01  9536   0.292E+01    0.779E+01
DAV:   8    -0.793618793004E+03    0.34280E+02   -0.31317E+01 11072   0.212E+01    0.764E+01
DAV:   9    -0.774812881970E+03    0.18806E+02   -0.33534E+01 11424   0.205E+01    0.675E+01
DAV:  10    -0.768877145448E+03    0.59357E+01   -0.23234E+01 11152   0.172E+01    0.502E+01
DAV:  11    -0.769420139320E+03   -0.54299E+00   -0.89795E+00 11384   0.136E+01    0.151E+01
DAV:  12    -0.769966320874E+03   -0.54618E+00   -0.30130E+00 11256   0.608E+00    0.100E+01
DAV:  13    -0.769555584699E+03    0.41074E+00   -0.77850E-01 10768   0.443E+00    0.711E+00
DAV:  14    -0.769381061656E+03    0.17452E+00   -0.77050E-01 11128   0.416E+00    0.447E+00
DAV:  15    -0.769455379277E+03   -0.74318E-01   -0.47907E-01 10656   0.289E+00    0.521E+00
DAV:  16    -0.769450751559E+03    0.46277E-02   -0.23872E-01 10840   0.290E+00    0.523E+00
DAV:  17    -0.769431092319E+03    0.19659E-01   -0.31288E-01 11032   0.212E+00    0.295E+00
DAV:  18    -0.769409952220E+03    0.21140E-01   -0.49757E-02 10456   0.138E+00    0.210E+00
DAV:  19    -0.769399594977E+03    0.10357E-01   -0.50439E-02 10472   0.104E+00    0.207E+00
DAV:  20    -0.769399943312E+03   -0.34833E-03   -0.59801E-03 10944   0.369E-01    0.200E+00
DAV:  21    -0.769399930728E+03    0.12584E-04   -0.44383E-04  8728   0.130E-01    0.188E+00
DAV:  22    -0.769399727354E+03    0.20337E-03   -0.14036E-03 10712   0.217E-01    0.134E+00
DAV:  23    -0.769398328218E+03    0.13991E-02   -0.81176E-03 10448   0.420E-01    0.553E-01
DAV:  24    -0.769398336780E+03   -0.85614E-05   -0.14099E-03 11248   0.178E-01    0.445E-01
DAV:  25    -0.769398243894E+03    0.92886E-04   -0.23760E-04  9112   0.828E-02    0.381E-01
DAV:  26    -0.769398204980E+03    0.38914E-04   -0.60826E-04 10192   0.145E-01    0.260E-01
DAV:  27    -0.769398210958E+03   -0.59786E-05   -0.24583E-04  9760   0.687E-02    0.217E-01
DAV:  28    -0.769398156713E+03    0.54245E-04   -0.50448E-05  5840   0.644E-02    0.161E-01
DAV:  29    -0.769398110355E+03    0.46358E-04   -0.38511E-04 10448   0.729E-02    0.939E-02
DAV:  30    -0.769398111600E+03   -0.12452E-05   -0.16883E-05  4336   0.258E-02
   1 F= -.76939811E+03 E0= -.76939811E+03  d E =-.560273E-53
